# HSE06 under pressure for S58: Si3SnHgSe9

Its self-consistent runs, the preliminary ones and those for corrections included. Energies and band edges depend on the cutoff and k-points, and different programs and functionals share no zero. A gap that is reported also takes in k-points off these meshes
| Program | Functional | Cutoff (eV) | Cell | Å³/atom | k-points | Energy (eV) | Band edges on its mesh (eV) | Pressure (GPa) | Largest force (eV/Å) |
| --- | --- | --- | --- | --- | --- | --- | --- | --- | --- |
| Our DFT code | r2scan+rvv10 | 500 | Hg2Sn2Si6Se18 | 27.254 | 32 | −142148.78990 | 5.9015 7.4792 | −0.046 | 0.0007 |
| Our DFT code | r2scan+rvv10 | 500 | Hg2Sn2Si6Se18 | 27.528 | 32 | −142148.77563 | 5.7688 7.3390 | −0.286 | 0.0015 |
| Our DFT code | r2scan+rvv10 | 500 | Hg2Sn2Si6Se18 | 27.528 | 32 | −142148.77703 | 5.7595 7.3365 | −0.273 | 0.0019 |
| Our DFT code | r2scan+rvv10 | 500 | Hg2Sn2Si6Se18 | 27.528 | 32 | −142148.77939 | 5.7840 7.3669 | −0.182 | 0.0010 |
| Our DFT code | r2scan+rvv10 | 500 | Hg2Sn2Si6Se18 | 27.254 | 32 | −142148.78497 | 5.9015 7.4819 | −0.021 | 0.0017 |
| Our DFT code | r2scan+rvv10 | 500 | Hg2Sn2Si6Se18 | 27.254 | 32 | −142148.78605 | 5.8993 7.4773 | −0.016 | 0.0005 |
| Our DFT code | r2scan+rvv10 | 500 | Hg2Sn2Si6Se18 | 27.254 | 32 | −142148.78036 | 5.9263 7.4799 | −0.046 | 0.0008 |
| Our DFT code | r2scan+rvv10 | 500 | Hg2Sn2Si6Se18 | 26.715 | 32 | −142148.77597 | 6.1760 7.7363 | 0.363 | 0.0010 |
| Our DFT code | r2scan+rvv10 | 500 | Hg2Sn2Si6Se18 | 27.805 | 32 | −142148.76770 | 5.6403 7.2299 | −0.392 | 0.0009 |
| Our DFT code | r2scan+rvv10 | 500 | Hg2Sn2Si6Se18 | 26.715 | 32 | −142148.77599 | 6.1768 7.7371 | 0.364 | 0.0009 |
| Our DFT code | r2scan+rvv10 | 500 | Hg2Sn2Si6Se18 | 27.805 | 32 | −142148.76772 | 5.6396 7.2291 | −0.393 | 0.0010 |
| Our DFT code | hse06 | 500 | Hg2Sn2Si6Se18 | 27.254 | 5 | −141988.74446 | 5.6441 7.7086 |  |  |
| Our DFT code | r2scan+rvv10 | 500 | Hg2Sn2Si6Se18 | 26.715 | 10 | −142148.77204 | 6.1771 7.7372 |  |  |
| Our DFT code | r2scan+rvv10 | 500 | Hg2Sn2Si6Se18 | 27.254 | 10 | −142148.78623 | 5.9019 7.4793 |  |  |
| Our DFT code | r2scan+rvv10 | 500 | Hg2Sn2Si6Se18 | 27.805 | 10 | −142148.76437 | 5.6397 7.2292 |  |  |
| Our DFT code | hse06 | 500 | Hg2Sn2Si6Se18 | 26.715 | 5 | −141988.62094 | 5.9034 7.9744 |  |  |
| Our DFT code | hse06 | 500 | Hg2Sn2Si6Se18 | 27.254 | 5 | −141988.74737 | 5.6295 7.7200 |  |  |
| Our DFT code | hse06 | 500 | Hg2Sn2Si6Se18 | 27.805 | 5 | −141988.84088 | 5.3647 7.4732 |  |  |
